# The electronic structure of Cs6SrCaEuHg2PbCl18, state by state (part 3 of 3)

The nominal charges in Cs6SrCaEuHg2PbCl18 are Cs +1, Sr +2, Ca +2, Eu +2, Hg +2, Pb +2 and Cl -1. A search with a learned interatomic potential found its low states, of which a few were chosen to stand for the rest. The states were relaxed in DFT (VASP 6.6.1, r²SCAN+rVV10, PAW, a cutoff of 600 eV, no spin-orbit coupling and no U), keeping their symmetry. They were picked by the potential's energies, as the lowest states of the close polymorphs and of some unlike ones, with samples of the orderings, so some low states are left out. The relaxations used a coarser k-mesh than the final energies and bands. Spins started parallel, so other magnetic orders weren't tried here. A structure is given by its space group, its conventional cell in Å and degrees, and one atom of each site, with its Wyckoff position and fractional coordinates. Wave vectors and meshes refer to the primitive cell that was calculated, which isn't always the one printed. An atom's neighbours are those within 1.2 times the distance of its nearest, with each distance scaled by the two atoms' covalent radii, and any within the sum of those radii.

F4-316, an ordering of polymorph F4, has 60 atoms in the cell that was calculated.
The relaxation didn't finish. Its last structure:
P1; a 10.743, b 12.313, c 17.077, α 82.2, β 71.8, γ 64.2
Cs 0.666 0.015 0.657
Cs 0.823 0.023 0.334
Cs 0.096 0.478 0.334
Cs 0.934 0.485 0.658
Cs 0.984 0.025 0.006
Cs 0.261 0.475 0.006
Cs 0.168 0.013 0.653
Cs 0.321 0.020 0.335
Cs 0.590 0.481 0.335
Cs 0.425 0.490 0.652
Cs 0.483 0.022 0.011
Cs 0.755 0.477 0.011
Sr 0.290 0.750 0.170
Sr 0.794 0.749 0.163
Ca 0.877 0.246 0.500
Ca 0.709 0.251 0.832
Eu 0.958 0.757 0.828
Eu 0.456 0.745 0.836
Hg 0.374 0.257 0.494
Hg 0.544 0.249 0.167
Hg 0.128 0.749 0.496
Hg 0.042 0.249 0.170
Pb 0.211 0.250 0.830
Pb 0.632 0.752 0.497
Cl 0.869 0.749 0.539
Cl 0.125 0.250 0.499
Cl 0.290 0.250 0.170
Cl 0.936 0.282 0.833
Cl 0.728 0.751 0.786
Cl 0.070 0.750 0.114
Cl 0.450 0.747 0.999
Cl 0.858 0.007 0.828
Cl 0.102 0.506 0.825
Cl 0.098 0.757 0.660
Cl 0.247 0.503 0.499
Cl 0.456 0.251 0.338
Cl 0.136 0.752 0.340
Cl 0.166 0.005 0.166
Cl 0.419 0.494 0.168
Cl 0.997 0.001 0.500
Cl 0.299 0.250 0.653
Cl 0.626 0.249 0.997
Cl 0.380 0.752 0.465
Cl 0.626 0.252 0.498
Cl 0.794 0.249 0.170
Cl 0.483 0.216 0.833
Cl 0.181 0.750 0.882
Cl 0.518 0.750 0.218
Cl 0.804 0.753 0.993
Cl 0.316 0.995 0.833
Cl 0.561 0.495 0.832
Cl 0.476 0.749 0.670
Cl 0.759 0.492 0.500
Cl 0.957 0.250 0.336
Cl 0.783 0.750 0.332
Cl 0.667 0.005 0.166
Cl 0.920 0.494 0.164
Cl 0.500 0.006 0.498
Cl 0.791 0.251 0.666
Cl 0.125 0.251 0.000
Cs has 10 or 11 Cl at 3.51–4.22 Å; Sr has 6 Cl at 2.81–2.88 Å; Ca has 6 Cl at 2.64–2.73 Å; Eu has 6 Cl at 2.77–2.81 Å; Hg has 6 Cl at 2.54–2.79 Å; Pb has 6 Cl at 2.76–2.92 Å.
By those neighbours, the Cs polyhedra share corners, edges and faces with one another and form a three-dimensional network; the Sr polyhedra share corners with one another and form chains; the Ca polyhedra share corners with one another and form isolated groups; the Eu polyhedra share corners with one another and form chains; the Hg polyhedra share corners with one another and form chains; no two Pb share an anion. All the bonds between cations and anions together form a three-dimensional network.
Volume 32.20 Å³/atom. Energy +8.6 meV/atom above DFT's lowest, where the learned potential had +6.4 above its own lowest of these.
On the final k-mesh, 3×2×2, the largest force is 0.106 eV/Å.
It is a metal, with 0.163 states per eV and atom at the Fermi level (0.132 up and 0.030 down), whose weight in the atoms' spheres is 73% Eu f, 15% Hg s and 8% Cl p.
The net moment's size is 13.40 μB for the 60 atoms, with Eu 6.28 to 6.29 in the atoms' spheres.
The relaxation and the bands in r²SCAN+rVV10 took 6435 s on 60 CPU cores (AMD EPYC), not counting earlier runs of it.

F4-49, an ordering of polymorph F4, has 60 atoms in the cell that was calculated.
The relaxation didn't finish. Its last structure:
P1; a 10.988, b 12.232, c 17.216, α 81.8, β 71.4, γ 63.3
Cs 0.673 0.973 0.666
Cs 0.823 0.989 0.348
Cs 0.075 0.518 0.338
Cs 0.918 0.519 0.661
Cs 0.014 0.976 0.987
Cs 0.250 0.511 0.989
Cs 0.191 0.970 0.667
Cs 0.340 0.993 0.348
Cs 0.564 0.523 0.338
Cs 0.406 0.514 0.662
Cs 0.523 0.977 0.984
Cs 0.752 0.511 0.988
Sr 0.543 0.246 0.168
Sr 0.289 0.754 0.168
Ca 0.376 0.250 0.498
Ca 0.792 0.751 0.167
Eu 0.874 0.253 0.500
Eu 0.037 0.257 0.169
Hg 0.964 0.744 0.830
Hg 0.125 0.749 0.504
Hg 0.467 0.741 0.825
Hg 0.625 0.752 0.499
Pb 0.213 0.247 0.827
Pb 0.716 0.244 0.826
Cl 0.871 0.751 0.501
Cl 0.131 0.252 0.493
Cl 0.273 0.265 0.183
Cl 0.960 0.235 0.845
Cl 0.708 0.745 0.827
Cl 0.035 0.749 0.168
Cl 0.382 0.745 0.993
Cl 0.852 0.976 0.823
Cl 0.079 0.511 0.830
Cl 0.054 0.734 0.660
Cl 0.261 0.498 0.481
Cl 0.483 0.209 0.339
Cl 0.186 0.786 0.346
Cl 0.171 0.009 0.141
Cl 0.400 0.502 0.193
Cl 0.985 0.004 0.529
Cl 0.270 0.284 0.658
Cl 0.609 0.256 0.996
Cl 0.379 0.750 0.501
Cl 0.620 0.251 0.504
Cl 0.783 0.275 0.165
Cl 0.471 0.233 0.825
Cl 0.220 0.745 0.829
Cl 0.549 0.750 0.167
Cl 0.883 0.735 0.000
Cl 0.345 0.989 0.823
Cl 0.579 0.497 0.844
Cl 0.555 0.728 0.660
Cl 0.764 0.502 0.469
Cl 0.977 0.201 0.334
Cl 0.693 0.778 0.335
Cl 0.684 0.991 0.148
Cl 0.902 0.508 0.191
Cl 0.489 0.003 0.519
Cl 0.768 0.321 0.660
Cl 0.122 0.281 0.001
Cs has 10 to 12 Cl at 3.50–4.35 Å (uncounted ones from 4.22); Sr has 6 Cl at 2.79–2.91 Å; Ca has 6 Cl at 2.64–2.76 Å; Eu has 6 Cl at 2.71–2.78 Å; Hg has 6 Cl at 2.54–2.82 Å; Pb has 6 Cl at 2.76–2.93 Å.
By those neighbours, the Cs polyhedra share corners, edges and faces with one another and form a three-dimensional network; the Sr polyhedra share corners with one another and form isolated groups; no two Ca share an anion; the Eu polyhedra share corners with one another and form isolated groups; the Hg polyhedra share corners with one another and form chains; the Pb polyhedra share corners with one another and form chains. All the bonds between cations and anions together form a three-dimensional network.
Volume 32.66 Å³/atom. Energy +13.7 meV/atom above DFT's lowest, where the learned potential had +4.0 above its own lowest of these.
On the final k-mesh, 3×2×2, the largest force is 0.129 eV/Å.
It is a metal, with 0.157 states per eV and atom at the Fermi level (0.127 up and 0.030 down), whose weight in the atoms' spheres is 73% Eu f, 15% Hg s and 8% Cl p.
The net moment's size is 13.36 μB for the 60 atoms, with Eu 6.25 to 6.26 in the atoms' spheres.
The relaxation and the bands in r²SCAN+rVV10 took 5776 s on 60 CPU cores (AMD EPYC), not counting earlier runs of it.

F4-767, an ordering of polymorph F4, has 60 atoms in the cell that was calculated.
The relaxation didn't finish. Its last structure:
P1; a 10.989, b 12.191, c 17.268, α 81.9, β 71.5, γ 63.2
Cs 0.335 0.985 0.338
Cs 0.166 0.995 0.669
Cs 0.903 0.508 0.670
Cs 0.077 0.502 0.339
Cs 0.008 0.994 0.993
Cs 0.747 0.502 0.994
Cs 0.837 0.991 0.338
Cs 0.668 0.999 0.668
Cs 0.417 0.512 0.669
Cs 0.579 0.511 0.340
Cs 0.510 0.992 0.992
Cs 0.257 0.502 0.992
Sr 0.213 0.243 0.832
Sr 0.038 0.251 0.173
Ca 0.624 0.752 0.501
Ca 0.870 0.254 0.504
Eu 0.294 0.742 0.172
Eu 0.373 0.255 0.497
Hg 0.118 0.758 0.503
Hg 0.465 0.742 0.831
Hg 0.707 0.258 0.828
Hg 0.795 0.741 0.173
Pb 0.957 0.756 0.833
Pb 0.548 0.239 0.163
Cl 0.124 0.252 0.492
Cl 0.869 0.757 0.502
Cl 0.705 0.747 0.833
Cl 0.042 0.742 0.172
Cl 0.279 0.246 0.195
Cl 0.947 0.254 0.840
Cl 0.158 0.235 0.003
Cl 0.668 0.977 0.190
Cl 0.425 0.493 0.153
Cl 0.458 0.295 0.333
Cl 0.234 0.508 0.521
Cl 0.034 0.774 0.658
Cl 0.297 0.216 0.662
Cl 0.336 0.987 0.842
Cl 0.087 0.500 0.827
Cl 0.512 0.999 0.477
Cl 0.214 0.726 0.344
Cl 0.868 0.762 0.005
Cl 0.622 0.252 0.510
Cl 0.373 0.755 0.501
Cl 0.218 0.746 0.834
Cl 0.546 0.741 0.174
Cl 0.802 0.248 0.149
Cl 0.471 0.253 0.817
Cl 0.607 0.250 0.992
Cl 0.156 0.994 0.191
Cl 0.924 0.509 0.148
Cl 0.916 0.285 0.343
Cl 0.739 0.503 0.519
Cl 0.531 0.775 0.663
Cl 0.814 0.233 0.666
Cl 0.826 0.014 0.837
Cl 0.589 0.497 0.827
Cl 0.004 0.005 0.485
Cl 0.725 0.717 0.338
Cl 0.372 0.757 0.005
Cs has 10 to 12 Cl at 3.48–4.35 Å (uncounted ones from 4.23); Sr has 6 Cl at 2.77–2.84 Å; Ca has 6 Cl at 2.65–2.74 Å; Eu has 6 Cl at 2.73–2.82 Å; Hg has 6 Cl at 2.55–2.84 Å; Pb has 6 Cl at 2.77–2.89 Å.
By those neighbours, the Cs polyhedra share corners, edges and faces with one another and form a three-dimensional network; the Sr polyhedra share corners with one another and form isolated groups; the Ca polyhedra share corners with one another and form isolated groups; no two Eu share an anion; the Hg polyhedra share corners with one another and form isolated groups; no two Pb share an anion. All the bonds between cations and anions together form a three-dimensional network.
Volume 32.63 Å³/atom. Energy +18.7 meV/atom above DFT's lowest, where the learned potential had +9.1 above its own lowest of these.
On the final k-mesh, 2×2×1, the largest force is 0.157 eV/Å.
The gap is 0.09 eV, and direct to within 0.005 eV.
The valence top lies at k = (0.000, 0.000, 0.000) in the calculated cell's axes in the up spin, and is 98% Eu f. Its inverse masses along x, y and z are 0.13, 0.00 and -0.04 per electron mass.
The conduction bottom lies at k = (0.500, 0.000, 0.000) in the calculated cell's axes in the up spin, and is 53% Eu f, 25% Hg s, 12% Cl p, 4% Pb p and 3% Cl s. Its inverse masses along x, y and z are 1.38, 0.22 and -0.27 per electron mass.
The net moment's size is 13.76 μB for the 60 atoms, with Hg 0.01 to 0.06 and Eu 6.31 to 6.33 in the atoms' spheres.
The relaxation and the bands in r²SCAN+rVV10 took 13475 s on 60 CPU cores (Intel(R) Xeon(R) Processor), not counting earlier runs of it.

S1289, an ordered state, has 60 atoms in the cell that was calculated.
The relaxation didn't finish. Its last structure:
P1; a 7.587, b 15.275, c 17.343, α 102.9, β 102.6, γ 90.0
Cs 0.303 0.490 0.920
Cs 0.142 0.385 0.573
Cs 0.997 0.326 0.284
Cs 0.848 0.742 0.934
Cs 0.615 0.635 0.588
Cs 0.462 0.570 0.276
Cs 0.376 0.963 0.924
Cs 0.199 0.901 0.598
Cs 0.034 0.821 0.276
Cs 0.809 0.239 0.909
Cs 0.662 0.136 0.576
Cs 0.529 0.042 0.296
Sr 0.735 0.435 0.751
Sr 0.959 0.047 0.100
Ca 0.758 0.941 0.761
Ca 0.247 0.188 0.759
Eu 0.385 0.264 0.094
Eu 0.439 0.779 0.109
Hg 0.556 0.350 0.416
Hg 0.989 0.653 0.430
Hg 0.749 0.795 0.447
Hg 0.115 0.082 0.431
Pb 0.239 0.691 0.759
Pb 0.888 0.519 0.098
Cl 0.471 0.048 0.763
Cl 0.697 0.179 0.087
Cl 0.807 0.485 0.925
Cl 0.968 0.576 0.267
Cl 0.558 0.434 0.091
Cl 0.790 0.240 0.417
Cl 0.142 0.128 0.999
Cl 0.335 0.466 0.424
Cl 0.543 0.350 0.255
Cl 0.677 0.402 0.583
Cl 0.305 0.222 0.429
Cl 0.411 0.527 0.742
Cl 0.820 0.514 0.432
Cl 0.551 0.796 0.760
Cl 0.135 0.659 0.595
Cl 0.351 0.735 0.943
Cl 0.922 0.600 0.764
Cl 0.086 0.362 0.099
Cl 0.522 0.279 0.734
Cl 0.740 0.688 0.100
Cl 0.822 0.963 0.926
Cl 0.971 0.053 0.277
Cl 0.648 0.923 0.106
Cl 0.261 0.170 0.195
Cl 0.215 0.635 0.101
Cl 0.356 0.967 0.438
Cl 0.529 0.800 0.272
Cl 0.678 0.877 0.593
Cl 0.284 0.726 0.433
Cl 0.956 0.084 0.754
Cl 0.861 0.961 0.438
Cl 0.043 0.332 0.756
Cl 0.139 0.143 0.588
Cl 0.361 0.263 0.923
Cl 0.056 0.850 0.765
Cl 0.158 0.888 0.111
Cs has 7 to 11 Cl at 3.28–4.25 Å (uncounted ones from 4.05); Sr has 6 or 7 Cl at 2.79–3.05 Å; Ca has 6 Cl at 2.65–2.82 Å; Eu has 6 or 7 Cl at 2.69–2.93 Å; Hg has 3 to 5 Cl at 2.45–3.14 Å (uncounted ones from 3.14); Pb has 6 Cl at 2.71–3.03 Å.
By those neighbours, the Cs polyhedra share corners, edges and faces with one another and form a three-dimensional network; no two Sr share an anion; the Ca polyhedra share corners with one another and form chains; no two Eu share an anion; the Hg polyhedra share corners with one another and form isolated groups; no two Pb share an anion. All the bonds between cations and anions together form a three-dimensional network.
Volume 31.83 Å³/atom. Energy +24.8 meV/atom above DFT's lowest, where the learned potential had +5.7 above its own lowest of these.
On the final k-mesh, 3×2×2, the largest force is 0.038 eV/Å.
It is a metal, with 0.139 states per eV and atom at the Fermi level (0.119 up and 0.020 down), whose weight in the atoms' spheres is 67% Eu f, 16% Cl p, 8% Hg s and 4% Hg d.
The net moment's size is 12.01 μB for the 60 atoms, with Eu 5.95 to 5.97 and Hg -0.10 to 0.00 in the atoms' spheres.
The relaxation and the bands in r²SCAN+rVV10 took 4113 s on 60 CPU cores (AMD EPYC), not counting earlier runs of it.

S1425, an ordered state, has 60 atoms in the cell that was calculated.
The relaxation didn't finish. Its last structure:
P1; a 7.643, b 10.924, c 23.252, α 90.0, β 90.1, γ 90.0
Cs 0.013 0.557 0.980
Cs 0.514 0.056 0.533
Cs 0.007 0.056 0.683
Cs 0.493 0.558 0.143
Cs 0.018 0.557 0.316
Cs 0.508 0.057 0.833
Cs 0.016 0.057 0.988
Cs 0.494 0.555 0.510
Cs 0.004 0.555 0.675
Cs 0.516 0.058 0.167
Cs 0.982 0.056 0.351
Cs 0.503 0.556 0.827
Sr 0.000 0.305 0.506
Sr 0.000 0.807 0.507
Ca 0.507 0.306 0.993
Ca 0.507 0.808 0.993
Eu 0.006 0.307 0.160
Eu 0.006 0.808 0.160
Hg 0.506 0.804 0.675
Hg 0.006 0.806 0.831
Hg 0.506 0.306 0.675
Hg 0.006 0.306 0.831
Pb 0.501 0.306 0.336
Pb 0.501 0.806 0.336
Cl 0.583 0.556 0.355
Cl 0.231 0.331 0.067
Cl 0.285 0.791 0.585
Cl 0.701 0.256 0.435
Cl 0.775 0.828 0.603
Cl 0.948 0.556 0.511
Cl 0.485 0.057 0.998
Cl 0.739 0.810 0.759
Cl 0.293 0.347 0.232
Cl 0.720 0.293 0.087
Cl 0.800 0.275 0.257
Cl 0.948 0.557 0.162
Cl 0.485 0.058 0.681
Cl 0.200 0.337 0.404
Cl 0.276 0.800 0.907
Cl 0.241 0.798 0.747
Cl 0.781 0.817 0.922
Cl 0.017 0.055 0.835
Cl 0.422 0.056 0.317
Cl 0.231 0.783 0.067
Cl 0.284 0.321 0.585
Cl 0.703 0.856 0.435
Cl 0.776 0.283 0.602
Cl 0.076 0.056 0.500
Cl 0.533 0.557 0.992
Cl 0.740 0.303 0.760
Cl 0.291 0.767 0.232
Cl 0.719 0.822 0.087
Cl 0.798 0.838 0.257
Cl 0.056 0.057 0.151
Cl 0.524 0.554 0.671
Cl 0.202 0.774 0.404
Cl 0.274 0.313 0.907
Cl 0.241 0.315 0.748
Cl 0.781 0.296 0.921
Cl 0.994 0.557 0.831
Cs has 8 to 12 Cl at 3.43–4.18 Å (uncounted ones from 4.17); Sr has 6 Cl at 2.77–2.87 Å; Ca has 6 Cl at 2.66–2.75 Å; Eu has 6 Cl at 2.76–2.79 Å; Hg has 6 Cl at 2.62–2.78 Å; Pb has 6 Cl at 2.81–2.95 Å.
By those neighbours, the Cs polyhedra share corners, edges and faces with one another and form a three-dimensional network; the Sr polyhedra share corners with one another and form chains; the Ca polyhedra share corners with one another and form chains; the Eu polyhedra share corners with one another and form chains; the Hg polyhedra share corners with one another and form sheets; the Pb polyhedra share corners with one another and form chains. All the bonds between cations and anions together form a three-dimensional network.
Volume 32.36 Å³/atom. Energy +9.6 meV/atom above DFT's lowest, where the learned potential had +6.2 above its own lowest of these.
On the final k-mesh, 3×2×1, the largest force is 0.076 eV/Å.
It is a metal, with 0.156 states per eV and atom at the Fermi level (0.132 up and 0.024 down), whose weight in the atoms' spheres is 78% Eu f, 12% Hg s and 6% Cl p.
The net moment's size is 13.45 μB for the 60 atoms, with Eu 6.30 in the atoms' spheres.
The relaxation and the bands in r²SCAN+rVV10 took 23450 s on 60 CPU cores (Intel(R) Xeon(R) Processor), not counting earlier runs of it.

S1452, an ordered state, has 60 atoms in the cell that was calculated.
The relaxation didn't finish. Its last structure:
P1; a 10.889, b 13.271, c 15.379, α 73.6, β 89.7, γ 65.9
Cs 0.890 0.664 0.074
Cs 0.731 0.021 0.242
Cs 0.269 0.016 0.254
Cs 0.409 0.667 0.063
Cs 0.260 0.004 0.748
Cs 0.084 0.342 0.904
Cs 0.580 0.338 0.900
Cs 0.726 0.006 0.753
Cs 0.586 0.317 0.443
Cs 0.442 0.650 0.593
Cs 0.923 0.657 0.588
Cs 0.096 0.312 0.438
Sr 0.999 0.000 0.002
Sr 0.166 0.665 0.831
Ca 0.336 0.336 0.169
Ca 0.495 0.003 0.001
Eu 0.665 0.670 0.335
Eu 0.170 0.661 0.331
Hg 0.336 0.327 0.667
Hg 0.665 0.670 0.826
Hg 0.835 0.332 0.671
Hg 0.505 0.999 0.504
Pb 0.830 0.340 0.164
Pb 0.000 0.998 0.499
Cl 0.081 0.791 0.149
Cl 0.262 0.478 0.758
Cl 0.411 0.166 0.585
Cl 0.386 0.178 0.078
Cl 0.596 0.849 0.172
Cl 0.730 0.021 0.996
Cl 0.325 0.485 0.261
Cl 0.086 0.349 0.198
Cl 0.436 0.166 0.334
Cl 0.584 0.324 0.132
Cl 0.222 0.512 0.012
Cl 0.940 0.617 0.328
Cl 0.407 0.158 0.834
Cl 0.625 0.833 0.423
Cl 0.679 0.529 0.231
Cl 0.751 0.509 0.735
Cl 0.913 0.196 0.846
Cl 0.083 0.337 0.663
Cl 0.584 0.830 0.921
Cl 0.429 0.655 0.836
Cl 0.765 0.497 0.981
Cl 0.902 0.681 0.820
Cl 0.570 0.836 0.669
Cl 0.267 0.976 0.014
Cl 0.748 0.486 0.494
Cl 0.959 0.130 0.124
Cl 0.064 0.869 0.879
Cl 0.025 0.850 0.391
Cl 0.255 0.509 0.505
Cl 0.393 0.713 0.347
Cl 0.931 0.149 0.610
Cl 0.745 0.002 0.524
Cl 0.119 0.798 0.646
Cl 0.266 0.996 0.490
Cl 0.881 0.200 0.345
Cl 0.586 0.326 0.671
Cs has 9 to 12 Cl at 3.42–4.26 Å (uncounted ones from 4.12); Sr has 6 Cl at 2.79–2.84 Å; Ca has 6 Cl at 2.65–2.74 Å; Eu has 6 Cl at 2.74–2.80 Å; Hg has 6 Cl at 2.62–2.79 Å; Pb has 6 Cl at 2.77–2.89 Å.
By those neighbours, the Cs polyhedra share corners, edges and faces with one another and form a three-dimensional network; the Sr polyhedra share corners with one another and form isolated groups; the Ca polyhedra share corners with one another and form isolated groups; the Eu polyhedra share corners with one another and form chains; the Hg polyhedra share corners with one another and form sheets; the Pb polyhedra share corners with one another and form isolated groups. All the bonds between cations and anions together form a three-dimensional network.
Volume 32.20 Å³/atom. Energy +10.7 meV/atom above DFT's lowest, where the learned potential had +6.3 above its own lowest of these.
On the final k-mesh, 2×1×1, the largest force is 0.036 eV/Å.
The gap is 0.07 eV, and the smallest direct one 0.11 eV.
The valence top lies at k = (0.000, 0.000, 0.000) in the calculated cell's axes in the up spin, and is 99% Eu f. Its inverse masses along x, y and z are 0.06, 0.04 and 0.00 per electron mass.
The conduction bottom lies at k = (0.000, 0.000, 0.000) in the calculated cell's axes in the down spin, and is 55% Hg s, 26% Cl p and 7% Cl s. Its inverse masses along x, y and z are 0.25, 1.39 and 0.72 per electron mass.
The net moment's size is 13.54 μB for the 60 atoms, with Eu 6.26 in the atoms' spheres.
The relaxation and the bands in r²SCAN+rVV10 took 19795 s on 60 CPU cores (Intel(R) Xeon(R) Processor), not counting earlier runs of it.

S2312, an ordered state, assigned to no polymorph, has 30 atoms in the cell that was calculated.
The relaxation didn't finish. Its last structure:
P3; a 7.739, b 7.739, c 18.664, α 90.0, β 90.0, γ 120.0
Cs 1a 0.000 0.000 0.015
Cs 1a 0.000 0.000 0.486
Cs 1c 0.667 0.333 0.653
Cs 1c 0.667 0.333 0.175
Cs 1b 0.333 0.667 0.331
Cs 1b 0.333 0.667 0.838
Sr 1c 0.667 0.333 0.924
Ca 1b 0.333 0.667 0.092
Eu 1a 0.000 0.000 0.750
Hg 1a 0.000 0.000 0.252
Hg 1c 0.667 0.333 0.405
Pb 1b 0.333 0.667 0.574
Cl 3d 0.987 0.457 0.492
Cl 3d 0.860 0.668 0.331
Cl 3d 0.668 0.799 0.170
Cl 3d 0.536 0.987 0.006
Cl 3d 0.331 0.118 0.835
Cl 3d 0.215 0.332 0.666
Cs has 9 or 12 Cl at 3.50–4.20 Å (uncounted ones from 4.24); Sr has 6 Cl at 2.80–2.82 Å; Ca has 6 Cl at 2.69 Å; Eu has 6 Cl at 2.75 Å; Hg has 6 Cl at 2.65–2.71 Å; Pb has 6 Cl at 2.79–2.85 Å.
By those neighbours, the Cs polyhedra share corners, edges and faces with one another and form a three-dimensional network; no two Sr share an anion; no two Ca share an anion; no two Eu share an anion; the Hg polyhedra share corners with one another and form sheets; no two Pb share an anion. All the bonds between cations and anions together form a three-dimensional network.
Volume 32.27 Å³/atom. Energy +10.4 meV/atom above DFT's lowest, where the learned potential had +12.1 above its own lowest of these.
On the final k-mesh, 5×5×2, the largest force is 0.039 eV/Å.
It is a metal, with 0.151 states per eV and atom at the Fermi level (0.128 up and 0.023 down), whose weight in the atoms' spheres is 78% Eu f, 11% Hg s and 6% Cl p.
The net moment's size is 6.69 μB for the 30 atoms, with Eu 6.26 in the atoms' spheres.
The relaxation and the bands in r²SCAN+rVV10 took 7924 s on 60 CPU cores (Intel(R) Xeon(R) Processor), not counting earlier runs of it.

S2406, an ordered state, has 30 atoms in the cell that was calculated.
The relaxation didn't finish. Its last structure:
P1; a 8.513, b 10.234, c 12.284, α 101.2, β 90.0, γ 114.6
Cs 0.966 0.465 0.505
Cs 0.160 0.854 0.825
Cs 0.325 0.183 0.157
Cs 0.463 0.459 0.507
Cs 0.663 0.859 0.827
Cs 0.824 0.181 0.159
Sr 0.326 0.688 0.180
Ca 0.907 0.349 0.834
Eu 0.830 0.689 0.182
Hg 0.967 0.977 0.500
Hg 0.478 0.978 0.500
Pb 0.407 0.347 0.830
Cl 0.802 0.137 0.646
Cl 0.997 0.536 0.039
Cl 0.222 0.511 0.758
Cl 0.063 0.161 0.394
Cl 0.075 0.198 0.912
Cl 0.212 0.454 0.289
Cl 0.141 0.822 0.325
Cl 0.294 0.121 0.639
Cl 0.565 0.161 0.392
Cl 0.432 0.898 0.047
Cl 0.376 0.774 0.589
Cl 0.589 0.197 0.910
Cl 0.506 0.537 0.048
Cl 0.649 0.824 0.321
Cl 0.932 0.895 0.049
Cl 0.754 0.511 0.757
Cl 0.711 0.457 0.288
Cl 0.865 0.775 0.589
Cs has 9 Cl at 3.39–3.90 Å; Sr has 6 Cl at 2.79–2.93 Å; Ca has 6 Cl at 2.70–2.78 Å; Eu has 6 Cl at 2.76–2.89 Å; Hg has 2 Cl at 2.36–2.39 Å; Pb has 6 Cl at 2.80–2.98 Å.
By those neighbours, the Cs polyhedra share corners, edges and faces with one another and form a three-dimensional network; no two Sr share an anion; no two Ca share an anion; no two Eu share an anion; no two Hg share an anion; no two Pb share an anion. All the bonds between cations and anions together form a three-dimensional network.
Volume 31.69 Å³/atom. Energy +28.6 meV/atom above DFT's lowest, where the learned potential had +14.0 above its own lowest of these.
On the final k-mesh, 3×3×2, the largest force is 0.029 eV/Å.
The gap is 0.11 eV, and direct to within 0.005 eV.
The valence top lies at k = (0.000, 0.000, 0.000) in the calculated cell's axes in the up spin, and is 98% Eu f. Its inverse masses along x, y and z are -0.01, 0.10 and 0.03 per electron mass.
The conduction bottom lies at Γ in the up spin, and is 36% Hg s, 30% Cl p, 13% Eu f, 8% Hg d and 7% Cl s. Its inverse masses along x, y and z are 0.49, 0.40 and 0.01 per electron mass.
The net moment's size is 6.93 μB for the 30 atoms, with Eu 6.42 in the atoms' spheres.
The relaxation and the bands in r²SCAN+rVV10 took 9705 s on 60 CPU cores (AMD EPYC), not counting earlier runs of it.

S508, an ordered state, has 60 atoms in the cell that was calculated.
The relaxation didn't finish. Its last structure:
P1; a 7.538, b 15.191, c 17.469, α 102.4, β 102.4, γ 90.5
Cs 0.241 0.655 0.516
Cs 0.051 0.546 0.135
Cs 0.919 0.464 0.854
Cs 0.781 0.366 0.513
Cs 0.627 0.279 0.155
Cs 0.405 0.713 0.845
Cs 0.263 0.121 0.501
Cs 0.047 0.021 0.160
Cs 0.884 0.949 0.846
Cs 0.733 0.886 0.503
Cs 0.552 0.798 0.151
Cs 0.448 0.222 0.852
Sr 0.206 0.347 0.336
Sr 0.824 0.665 0.661
Ca 0.337 0.415 0.671
Ca 0.325 0.923 0.675
Eu 0.639 0.567 0.330
Eu 0.848 0.169 0.683
Hg 0.521 0.484 0.005
Hg 0.164 0.184 0.022
Hg 0.387 0.054 0.987
Hg 0.988 0.755 0.996
Pb 0.153 0.820 0.333
Pb 0.673 0.083 0.332
Cl 0.989 0.179 0.331
Cl 0.511 0.242 0.339
Cl 0.220 0.646 0.999
Cl 0.698 0.618 0.991
Cl 0.610 0.575 0.169
Cl 0.080 0.252 0.158
Cl 0.635 0.509 0.670
Cl 0.134 0.559 0.662
Cl 0.865 0.428 0.334
Cl 0.367 0.440 0.237
Cl 0.239 0.348 0.509
Cl 0.781 0.661 0.493
Cl 0.250 0.902 0.004
Cl 0.752 0.859 0.001
Cl 0.533 0.782 0.680
Cl 0.026 0.828 0.671
Cl 0.912 0.707 0.831
Cl 0.406 0.459 0.833
Cl 0.976 0.655 0.327
Cl 0.471 0.727 0.332
Cl 0.465 0.494 0.431
Cl 0.718 0.105 0.000
Cl 0.568 0.046 0.171
Cl 0.070 0.788 0.169
Cl 0.631 0.021 0.676
Cl 0.153 0.077 0.674
Cl 0.852 0.921 0.330
Cl 0.366 0.974 0.335
Cl 0.247 0.885 0.510
Cl 0.768 0.129 0.516
Cl 0.269 0.379 0.006
Cl 0.771 0.368 0.003
Cl 0.546 0.267 0.677
Cl 0.046 0.319 0.687
Cl 0.937 0.191 0.844
Cl 0.391 0.961 0.836
Cs has 6 to 10 Cl at 3.26–4.12 Å (uncounted ones from 3.97); Sr has 6 or 7 Cl at 2.81–3.07 Å; Ca has 6 Cl at 2.65–2.76 Å; Eu has 6 or 7 Cl at 2.69–2.88 Å; Hg has 1 to 5 Cl at 2.40–2.88 Å (uncounted ones from 2.89); Pb has 6 Cl at 2.69–3.07 Å.
By those neighbours, the Cs polyhedra share corners, edges and faces with one another and form a three-dimensional network; no two Sr share an anion; no two Ca share an anion; no two Eu share an anion; no two Hg share an anion; the Pb polyhedra share corners with one another and form chains. All the bonds between cations and anions together form a three-dimensional network.
Volume 31.76 Å³/atom. Energy +23.6 meV/atom above DFT's lowest, where the learned potential had +3.3 above its own lowest of these.
On the final k-mesh, 2×1×1, the largest force is 0.132 eV/Å.
The gap is 0.07 eV, and the smallest direct one 0.18 eV.
The valence top lies at k = (0.000, 0.000, 0.000) in the calculated cell's axes in the down spin, and is 54% Cl p and 40% Pb s. Its inverse masses along x, y and z are 1.08, 0.08 and 0.04 per electron mass.
The conduction bottom lies at k = (0.500, 0.000, 0.000) in the calculated cell's axes in the up spin, and is 93% Eu f and 5% Cl p. Its inverse masses along x, y and z are 0.10, 0.00 and 0.01 per electron mass.
The net moment's size is 12.58 μB for the 60 atoms, with Eu 5.95 to 5.97 in the atoms' spheres.
The relaxation and the bands in r²SCAN+rVV10 took 21185 s on 60 CPU cores (Intel(R) Xeon(R) Processor), not counting earlier runs of it.
